# A search under pressure: Cr2SnCl10

DFT here is VASP in r²SCAN+rVV10.

S1 at 0.5 GPa, as DFT relaxed it:
P1; a 5.876, b 10.214, c 11.550, α 90.1, β 99.6, γ 90.0
Cr 0.887 0.397 0.500
Cr 0.388 0.564 0.500
Cr 0.888 0.064 0.500
Cr 0.388 0.898 0.501
Sn 0.387 0.730 0.000
Sn 0.888 0.228 0.000
Cl 0.583 0.603 0.885
Cl 0.156 0.102 0.119
Cl 0.120 0.857 0.882
Cl 0.655 0.857 0.118
Cl 0.250 0.055 0.619
Cl 0.501 0.731 0.384
Cl 0.750 0.906 0.619
Cl 0.023 0.555 0.382
Cl 0.274 0.731 0.617
Cl 0.025 0.906 0.382
Cl 0.774 0.231 0.617
Cl 0.523 0.406 0.382
Cl 0.001 0.230 0.384
Cl 0.252 0.407 0.619
Cl 0.525 0.055 0.382
Cl 0.752 0.555 0.619
Cl 0.084 0.355 0.886
Cl 0.693 0.356 0.115
Cl 0.621 0.101 0.882
Cl 0.192 0.603 0.115
Cr has 6 Cl at 2.33–2.34 Å; Sn has 4 Cl at 2.30 Å.

VASP's OSZICAR for S1 at 0.5 GPa, and the stress from its OUTCAR, to which the script adds a correction for the finite basis (the Pulay stress):
       N       E                     dE             d eps       ncg     rms          rms(c)
DAV:   1     0.405062154485E+04    0.40506E+04   -0.89148E+04 13680   0.542E+03
DAV:   2     0.104524705227E+04   -0.30054E+04   -0.27521E+04 15944   0.173E+03
DAV:   3    -0.278634203002E+02   -0.10731E+04   -0.10048E+04 16128   0.710E+02
DAV:   4    -0.290483868682E+03   -0.26262E+03   -0.25264E+03 16000   0.462E+02
DAV:   5    -0.338270333546E+03   -0.47786E+02   -0.46302E+02 16096   0.241E+02
DAV:   6    -0.347306622637E+03   -0.90363E+01   -0.87873E+01 16128   0.111E+02    0.491E+01
DAV:   7    -0.261926999368E+03    0.85380E+02   -0.13675E+02 15632   0.118E+02    0.239E+01
DAV:   8    -0.265106309010E+03   -0.31793E+01   -0.15895E+01 16128   0.430E+01    0.204E+01
DAV:   9    -0.265705766198E+03   -0.59946E+00   -0.34289E+00 15976   0.276E+01    0.117E+01
DAV:  10    -0.265750437821E+03   -0.44672E-01   -0.19217E+00 15760   0.148E+01    0.517E+00
DAV:  11    -0.265933372767E+03   -0.18293E+00   -0.42604E-01 15752   0.850E+00    0.249E+00
DAV:  12    -0.265912224884E+03    0.21148E-01   -0.10363E-01 15752   0.727E+00    0.138E+00
DAV:  13    -0.265897555624E+03    0.14669E-01   -0.69220E-02 15568   0.345E+00    0.667E-01
DAV:  14    -0.265894563562E+03    0.29921E-02   -0.17661E-02 15640   0.128E+00    0.387E-01
DAV:  15    -0.265892959494E+03    0.16041E-02   -0.52502E-03 15632   0.107E+00    0.315E-01
DAV:  16    -0.265890595609E+03    0.23639E-02   -0.13665E-03 15696   0.608E-01    0.178E-01
DAV:  17    -0.265888401686E+03    0.21939E-02   -0.22157E-03 14960   0.590E-01    0.225E-01
DAV:  18    -0.265888113059E+03    0.28863E-03   -0.35483E-03 14720   0.362E-01    0.108E-01
DAV:  19    -0.265888154175E+03   -0.41116E-04   -0.10114E-03 13688   0.204E-01    0.595E-02
DAV:  20    -0.265888167285E+03   -0.13110E-04   -0.15673E-04 12496   0.154E-01    0.221E-02
DAV:  21    -0.265888169206E+03   -0.19215E-05   -0.45895E-05  8792   0.121E-01
   1 F= -.26588817E+03 E0= -.26588817E+03  d E =-.515028E-41  mag=    12.0003
  in kB       2.10555     2.52725     2.21888    -0.00025     0.01276    -0.12046
  external pressure =        2.28 kB  Pullay stress =        0.00 kB

S4 at 0.5 GPa, as DFT relaxed it:
P1; a 5.883, b 10.200, c 11.463, α 95.4, β 94.7, γ 90.1
Cr 0.254 0.585 0.499
Cr 0.754 0.418 0.499
Cr 0.246 0.918 0.501
Cr 0.746 0.085 0.501
Sn 0.011 0.000 0.004
Sn 0.489 0.496 0.996
Cl 0.741 0.385 0.114
Cl 0.700 0.615 0.882
Cl 0.256 0.142 0.121
Cl 0.227 0.863 0.887
Cl 0.550 0.915 0.381
Cl 0.939 0.938 0.618
Cl 0.053 0.064 0.384
Cl 0.438 0.090 0.618
Cl 0.584 0.239 0.381
Cl 0.421 0.764 0.617
Cl 0.079 0.739 0.382
Cl 0.915 0.264 0.619
Cl 0.447 0.439 0.616
Cl 0.561 0.565 0.382
Cl 0.950 0.588 0.619
Cl 0.061 0.413 0.382
Cl 0.271 0.632 0.112
Cl 0.247 0.353 0.878
Cl 0.801 0.881 0.119
Cl 0.759 0.111 0.886
Cr has 6 Cl at 2.33–2.34 Å; Sn has 4 Cl at 2.30 Å.

VASP's OSZICAR for S4 at 0.5 GPa, and the stress from its OUTCAR, to which the script adds a correction for the finite basis (the Pulay stress):
       N       E                     dE             d eps       ncg     rms          rms(c)
DAV:   1     0.408242712611E+04    0.40824E+04   -0.88532E+04 13624   0.540E+03
DAV:   2     0.104832237097E+04   -0.30341E+04   -0.27808E+04 15888   0.170E+03
DAV:   3    -0.275683556535E+02   -0.10759E+04   -0.10087E+04 16120   0.701E+02
DAV:   4    -0.290731788381E+03   -0.26316E+03   -0.25301E+03 16080   0.461E+02
DAV:   5    -0.338641354078E+03   -0.47910E+02   -0.46367E+02 16128   0.240E+02
DAV:   6    -0.347406397732E+03   -0.87650E+01   -0.85459E+01 16128   0.111E+02    0.492E+01
DAV:   7    -0.261901481829E+03    0.85505E+02   -0.13466E+02 15616   0.118E+02    0.240E+01
DAV:   8    -0.265096171531E+03   -0.31947E+01   -0.15858E+01 16128   0.429E+01    0.204E+01
DAV:   9    -0.265688658616E+03   -0.59249E+00   -0.34645E+00 15920   0.277E+01    0.117E+01
DAV:  10    -0.265735388076E+03   -0.46729E-01   -0.19184E+00 15704   0.148E+01    0.517E+00
DAV:  11    -0.265922466569E+03   -0.18708E+00   -0.43302E-01 15832   0.846E+00    0.251E+00
DAV:  12    -0.265901024863E+03    0.21442E-01   -0.10291E-01 15736   0.729E+00    0.140E+00
DAV:  13    -0.265886589221E+03    0.14436E-01   -0.69812E-02 15648   0.343E+00    0.684E-01
DAV:  14    -0.265883406413E+03    0.31828E-02   -0.17600E-02 15648   0.130E+00    0.390E-01
DAV:  15    -0.265881779114E+03    0.16273E-02   -0.51819E-03 15616   0.107E+00    0.318E-01
DAV:  16    -0.265879402208E+03    0.23769E-02   -0.13420E-03 15664   0.632E-01    0.181E-01
DAV:  17    -0.265877083928E+03    0.23183E-02   -0.23490E-03 15072   0.631E-01    0.229E-01
DAV:  18    -0.265876864326E+03    0.21960E-03   -0.37776E-03 14360   0.354E-01    0.108E-01
DAV:  19    -0.265876900451E+03   -0.36125E-04   -0.89261E-04 13920   0.205E-01    0.627E-02
DAV:  20    -0.265876902700E+03   -0.22492E-05   -0.17612E-04 12792   0.168E-01    0.222E-02
DAV:  21    -0.265876905819E+03   -0.31190E-05   -0.72679E-05  9632   0.131E-01
   1 F= -.26587691E+03 E0= -.26587691E+03  d E =-.126621E-10  mag=    12.0001
  in kB       2.33238     2.57825     2.32179    -0.02202    -0.06575     0.00702
  external pressure =        2.41 kB  Pullay stress =        0.00 kB

S14 at 0.5 GPa, as DFT relaxed it:
Pc; a 11.472, b 10.207, c 5.879, α 90.0, β 95.4, γ 90.0
Cr 2a 0.001 0.917 0.009
Cr 2a 0.002 0.417 0.522
Sn 2a 0.499 0.753 0.276
Cl 2a 0.883 0.927 0.309
Cl 2a 0.884 0.252 0.345
Cl 2a 0.118 0.076 0.204
Cl 2a 0.118 0.248 0.688
Cl 2a 0.621 0.131 0.036
Cl 2a 0.379 0.627 0.480
Cl 2a 0.386 0.889 0.033
Cl 2a 0.885 0.424 0.828
Cl 2a 0.120 0.573 0.721
Cl 2a 0.607 0.375 0.553
Cr has 6 Cl at 2.33–2.34 Å; Sn has 4 Cl at 2.30 Å.

VASP's OSZICAR for S14 at 0.5 GPa, and the stress from its OUTCAR, to which the script adds a correction for the finite basis (the Pulay stress):
       N       E                     dE             d eps       ncg     rms          rms(c)
DAV:   1     0.399828499478E+04    0.39983E+04   -0.89694E+04 11808   0.544E+03
DAV:   2     0.101594302185E+04   -0.29823E+04   -0.27355E+04 13712   0.171E+03
DAV:   3    -0.346863495783E+02   -0.10506E+04   -0.98284E+03 13824   0.697E+02
DAV:   4    -0.291920285820E+03   -0.25723E+03   -0.24735E+03 13760   0.459E+02
DAV:   5    -0.338701728055E+03   -0.46781E+02   -0.45196E+02 13824   0.236E+02
DAV:   6    -0.347409090759E+03   -0.87074E+01   -0.84782E+01 13824   0.110E+02    0.492E+01
DAV:   7    -0.261866297260E+03    0.85543E+02   -0.13256E+02 13408   0.118E+02    0.240E+01
DAV:   8    -0.265061266948E+03   -0.31950E+01   -0.15830E+01 13808   0.430E+01    0.204E+01
DAV:   9    -0.265659790640E+03   -0.59852E+00   -0.34656E+00 13704   0.279E+01    0.117E+01
DAV:  10    -0.265707201741E+03   -0.47411E-01   -0.19168E+00 13528   0.148E+01    0.519E+00
DAV:  11    -0.265891412274E+03   -0.18421E+00   -0.42264E-01 13520   0.852E+00    0.250E+00
DAV:  12    -0.265869139261E+03    0.22273E-01   -0.10305E-01 13456   0.735E+00    0.137E+00
DAV:  13    -0.265854558808E+03    0.14580E-01   -0.72855E-02 13264   0.348E+00    0.661E-01
DAV:  14    -0.265851604170E+03    0.29546E-02   -0.16570E-02 13416   0.124E+00    0.396E-01
DAV:  15    -0.265849690168E+03    0.19140E-02   -0.53280E-03 13368   0.112E+00    0.327E-01
DAV:  16    -0.265846829459E+03    0.28607E-02   -0.15997E-03 13440   0.718E-01    0.168E-01
DAV:  17    -0.265844929781E+03    0.18997E-02   -0.22858E-03 12496   0.530E-01    0.215E-01
DAV:  18    -0.265844562733E+03    0.36705E-03   -0.31273E-03 12360   0.377E-01    0.115E-01
DAV:  19    -0.265844567345E+03   -0.46123E-05   -0.10656E-03 11944   0.234E-01    0.569E-02
DAV:  20    -0.265844589333E+03   -0.21988E-04   -0.21403E-04 11472   0.176E-01    0.253E-02
DAV:  21    -0.265844587074E+03    0.22589E-05   -0.42688E-05  7840   0.127E-01
   1 F= -.26584459E+03 E0= -.26584459E+03  d E =-.508838E-38  mag=    12.0002
  in kB       2.24815     2.46189     2.14798     0.00000     0.00000     0.01804
  external pressure =        2.29 kB  Pullay stress =        0.00 kB

S326 at 0.5 GPa, as DFT relaxed it:
P-1; a 5.932, b 6.072, c 9.309, α 108.8, β 101.4, γ 100.4
Cr 2i 0.797 0.596 0.097
Sn 1b 0.000 0.000 0.500
Cl 2i 0.749 0.975 0.240
Cl 2i 0.968 0.406 0.667
Cl 2i 0.336 0.197 0.449
Cl 2i 0.448 0.395 0.131
Cl 2i 0.864 0.227 0.959
Cr has 6 Cl at 2.34–2.36 Å; Sn has 6 Cl at 2.34–2.52 Å.

VASP's OSZICAR for S326 at 0.5 GPa, and the stress from its OUTCAR, to which the script adds a correction for the finite basis (the Pulay stress):
       N       E                     dE             d eps       ncg     rms          rms(c)
DAV:   1     0.130610242320E+04    0.13061E+04   -0.55429E+04 15226   0.544E+03
DAV:   2     0.548495909373E+02   -0.12513E+04   -0.11802E+04 15216   0.147E+03
DAV:   3    -0.153417654936E+03   -0.20827E+03   -0.19913E+03 15254   0.342E+02
DAV:   4    -0.173876311933E+03   -0.20459E+02   -0.19829E+02 14750   0.107E+02
DAV:   5    -0.175671771636E+03   -0.17955E+01   -0.17457E+01 14464   0.290E+01
DAV:   6    -0.175883697258E+03   -0.21193E+00   -0.20712E+00 13700   0.863E+00    0.350E+01
DAV:   7    -0.131383983099E+03    0.44500E+02   -0.50493E+01 13744   0.101E+02    0.171E+01
DAV:   8    -0.132665351494E+03   -0.12814E+01   -0.46181E+00 14680   0.279E+01    0.144E+01
DAV:   9    -0.132860846480E+03   -0.19549E+00   -0.13671E+00 14328   0.241E+01    0.783E+00
DAV:  10    -0.132913833031E+03   -0.52987E-01   -0.73784E-01 14572   0.114E+01    0.385E+00
DAV:  11    -0.132988052182E+03   -0.74219E-01   -0.11098E-01 14848   0.423E+00    0.207E+00
DAV:  12    -0.132985925736E+03    0.21264E-02   -0.27280E-02 14744   0.471E+00    0.868E-01
DAV:  13    -0.132982373107E+03    0.35526E-02   -0.14579E-02 14520   0.204E+00    0.498E-01
DAV:  14    -0.132982278517E+03    0.94590E-04   -0.40046E-03 14624   0.108E+00    0.222E-01
DAV:  15    -0.132982197470E+03    0.81047E-04   -0.66642E-04 14512   0.409E-01    0.136E-01
DAV:  16    -0.132982207673E+03   -0.10203E-04   -0.17849E-04 12408   0.949E-02    0.453E-02
DAV:  17    -0.132982209853E+03   -0.21802E-05   -0.27345E-05 10608   0.551E-02
   1 F= -.13298221E+03 E0= -.13298221E+03  d E =-.810506E-72  mag=     5.9998
  in kB       2.70486     2.79772     2.82381    -0.04918     0.04163     0.01068
  external pressure =        2.78 kB  Pullay stress =        0.00 kB

SnCl4 at 0.5 GPa, as DFT relaxed it:
C2/c; a 11.675, b 5.202, c 10.316, α 90.0, β 116.5, γ 90.0
Sn 4e 0.000 0.745 0.250
Cl 8f 0.371 0.498 0.313
Cl 8f 0.871 0.508 0.557
Sn has 4 Cl at 2.30 Å.

VASP's OSZICAR for SnCl4 at 0.5 GPa, and the stress from its OUTCAR, to which the script adds a correction for the finite basis (the Pulay stress):
       N       E                     dE             d eps       ncg     rms          rms(c)
DAV:   1    -0.106177878411E+03   -0.10618E+03   -0.22178E+00  6100   0.172E+01    0.329E+00
DAV:   2    -0.106180539455E+03   -0.26610E-02   -0.10486E-01  5604   0.330E+00    0.204E+00
DAV:   3    -0.106186517330E+03   -0.59779E-02   -0.33034E-02  6412   0.241E+00    0.268E-01
DAV:   4    -0.106186255315E+03    0.26202E-03   -0.23570E-03  5964   0.380E-01    0.161E-01
DAV:   5    -0.106186189677E+03    0.65638E-04   -0.30743E-04  6236   0.163E-01    0.115E-01
DAV:   6    -0.106186134671E+03    0.55006E-04   -0.25652E-05  4700   0.136E-01    0.460E-02
DAV:   7    -0.106186084901E+03    0.49770E-04   -0.18144E-05  4100   0.400E-02    0.536E-03
DAV:   8    -0.106186083420E+03    0.14806E-05   -0.57555E-07  2540   0.328E-02
   1 F= -.10618608E+03 E0= -.10618608E+03  d E =-.972071E-13
  in kB       4.95120     4.90761     4.90378     0.00000     0.00000     0.09504
  external pressure =        4.92 kB  Pullay stress =        0.00 kB

CrCl3 at 0.5 GPa, as DFT relaxed it:
R-3; a 5.936, b 5.936, c 16.985, α 90.0, β 90.0, γ 120.0
Cr 6c 0.000 0.000 0.334
Cl 18f 0.019 0.334 0.412
Cr has 6 Cl at 2.34 Å.

VASP's OSZICAR for CrCl3 at 0.5 GPa, and the stress from its OUTCAR, to which the script adds a correction for the finite basis (the Pulay stress):
       N       E                     dE             d eps       ncg     rms          rms(c)
DAV:   1     0.806371387280E+03    0.80637E+03   -0.37678E+04 12784   0.171E+03
DAV:   2    -0.123414482689E+02   -0.81871E+03   -0.77032E+03 14760   0.759E+02
DAV:   3    -0.106256429111E+03   -0.93915E+02   -0.91340E+02 15392   0.242E+02
DAV:   4    -0.109653047967E+03   -0.33966E+01   -0.33537E+01 14744   0.457E+01
DAV:   5    -0.109785955536E+03   -0.13291E+00   -0.13204E+00 14664   0.133E+01
DAV:   6    -0.109795274356E+03   -0.93188E-02   -0.92838E-02 14936   0.241E+00    0.243E+01
DAV:   7    -0.799342965976E+02    0.29861E+02   -0.28477E+01 14264   0.980E+01    0.125E+01
DAV:   8    -0.798190880687E+02    0.11521E+00   -0.67828E+00 15872   0.484E+01    0.105E+01
DAV:   9    -0.799738928740E+02   -0.15480E+00   -0.44645E-01 14312   0.184E+01    0.770E+00
DAV:  10    -0.799676038406E+02    0.62890E-02   -0.74769E-01 14544   0.118E+01    0.229E+00
DAV:  11    -0.800512610740E+02   -0.83657E-01   -0.98020E-02 14216   0.569E+00    0.142E+00
DAV:  12    -0.800499212038E+02    0.13399E-02   -0.19841E-02 14504   0.429E+00    0.633E-01
DAV:  13    -0.800498434346E+02    0.77769E-04   -0.42140E-03 15176   0.705E-01    0.246E-01
DAV:  14    -0.800491262240E+02    0.71721E-03   -0.20172E-03 15056   0.664E-01    0.172E-01
DAV:  15    -0.800491164899E+02    0.97341E-05   -0.34567E-04 13664   0.245E-01    0.717E-02
DAV:  16    -0.800490997252E+02    0.16765E-04   -0.65363E-05 13552   0.911E-02    0.320E-02
DAV:  17    -0.800491026474E+02   -0.29221E-05   -0.12980E-05 10216   0.521E-02    0.183E-02
DAV:  18    -0.800491075830E+02   -0.49356E-05   -0.35857E-06  6168   0.388E-02    0.104E-02
DAV:  19    -0.800491072659E+02    0.31709E-06   -0.22398E-06  6000   0.274E-02
   1 F= -.80049107E+02 E0= -.80049107E+02  d E =-.219602E-16  mag=     6.0000
  in kB       0.51699     0.51699     0.49043    -0.00001    -0.00000     0.00000
  external pressure =        0.51 kB  Pullay stress =        0.00 kB
